# Excerpts of the DFT runs: In2Ni3Si3

Calculated with VASP (r²SCAN+rVV10).

The nominal charges in In2Ni3Si3 are In +3, Ni +2 and Si -4.

VASP, the last line of OSZICAR for every state that had DFT:
polymorph S1, state S1, 32 atoms: 1 F= -.44031140E+03 E0= -.44028774E+03  d E =-.473244E-01
    E0 / atoms = -440.28774 / 32 = -13.75899 eV
polymorph S3, state S3, 64 atoms: 1 F= -.88031855E+03 E0= -.88027197E+03  d E =-.931708E-01
    E0 / atoms = -880.27197 / 64 = -13.75425 eV
polymorph S7, state S7, 32 atoms: 1 F= -.44010509E+03 E0= -.44008254E+03  d E =-.451061E-01
    E0 / atoms = -440.08254 / 32 = -13.75258 eV
polymorph S7, state S6, 64 atoms: 1 F= -.88021341E+03 E0= -.88015653E+03  d E =-.113749E+00
    E0 / atoms = -880.15653 / 64 = -13.75245 eV
polymorph S5, state S5, 16 atoms: 1 F= -.22002533E+03 E0= -.22001287E+03  d E =-.249251E-01
    E0 / atoms = -220.01287 / 16 = -13.75080 eV
polymorph S4, state S4, 64 atoms: 1 F= -.88009032E+03 E0= -.88003707E+03  d E =-.106517E+00
    E0 / atoms = -880.03707 / 64 = -13.75058 eV
polymorph S9, state S9, 16 atoms: 1 F= -.21999724E+03 E0= -.21998617E+03  d E =-.221556E-01
    E0 / atoms = -219.98617 / 16 = -13.74914 eV
polymorph S8, state S8, 32 atoms: 1 F= -.43999343E+03 E0= -.43997080E+03  d E =-.452716E-01
    E0 / atoms = -439.97080 / 32 = -13.74909 eV
polymorph S21, state S21, 64 atoms: 1 F= -.87996181E+03 E0= -.87991696E+03  d E =-.896921E-01  mag=     0.0094
    E0 / atoms = -879.91696 / 64 = -13.74870 eV
polymorph S10, state S10, 64 atoms: 1 F= -.87995466E+03 E0= -.87990567E+03  d E =-.979720E-01
    E0 / atoms = -879.90567 / 64 = -13.74853 eV
polymorph S33, state S33, 16 atoms: 1 F= -.21997611E+03 E0= -.21996610E+03  d E =-.200133E-01
    E0 / atoms = -219.96610 / 16 = -13.74788 eV
polymorph S26, state S26, 64 atoms: 1 F= -.87977165E+03 E0= -.87971773E+03  d E =-.107841E+00
    E0 / atoms = -879.71773 / 64 = -13.74559 eV
polymorph S99, state S99, 32 atoms: 1 F= -.43970441E+03 E0= -.43968050E+03  d E =-.478339E-01
    E0 / atoms = -439.68050 / 32 = -13.74002 eV
polymorph S210, state S210, 16 atoms: 1 F= -.21983305E+03 E0= -.21982346E+03  d E =-.191843E-01
    E0 / atoms = -219.82346 / 16 = -13.73897 eV
polymorph S56, state S56, 16 atoms: 1 F= -.21983249E+03 E0= -.21982076E+03  d E =-.234621E-01
    E0 / atoms = -219.82076 / 16 = -13.73880 eV
polymorph S248, state S248, 16 atoms: 1 F= -.21959791E+03 E0= -.21958395E+03  d E =-.279228E-01
    E0 / atoms = -219.58395 / 16 = -13.72400 eV

VASP's OSZICAR for state S1:
       N       E                     dE             d eps       ncg     rms          rms(c)
DAV:   1    -0.652685423590E+03   -0.65269E+03   -0.16946E+02 57296   0.464E+02    0.878E+01
DAV:   2    -0.461834232659E+04   -0.39657E+04   -0.21736E+04 54016   0.341E+03    0.820E+02
DAV:   3    -0.375616806652E+04    0.86217E+03   -0.17598E+04 55528   0.122E+03    0.319E+02
DAV:   4     0.148073189038E+03    0.39042E+04   -0.60040E+03 46272   0.117E+03    0.224E+02
DAV:   5    -0.287075414053E+03   -0.43515E+03   -0.43532E+03 53272   0.628E+02    0.169E+02
DAV:   6    -0.475006110796E+03   -0.18793E+03   -0.17801E+03 43144   0.843E+02    0.114E+02
DAV:   7    -0.513527874889E+03   -0.38522E+02   -0.75037E+02 52624   0.475E+02    0.105E+02
DAV:   8    -0.481749926460E+03    0.31778E+02   -0.37780E+02 54512   0.270E+02    0.485E+01
DAV:   9    -0.460081928928E+03    0.21668E+02   -0.20115E+02 53160   0.191E+02    0.349E+01
DAV:  10    -0.463115762977E+03   -0.30338E+01   -0.49015E+01 52312   0.928E+01    0.323E+01
DAV:  11    -0.460266104878E+03    0.28497E+01   -0.15219E+01 51776   0.611E+01    0.299E+01
DAV:  12    -0.456838842156E+03    0.34273E+01   -0.49141E+00 53864   0.604E+01    0.278E+01
DAV:  13    -0.452111834445E+03    0.47270E+01   -0.24465E+00 51312   0.514E+01    0.250E+01
DAV:  14    -0.441615671116E+03    0.10496E+02   -0.19358E+01 51400   0.161E+02    0.171E+01
DAV:  15    -0.441674733902E+03   -0.59063E-01   -0.80229E+00 54896   0.313E+01    0.138E+01
DAV:  16    -0.441555897063E+03    0.11884E+00   -0.81917E-01 55352   0.340E+01    0.116E+01
DAV:  17    -0.440879089675E+03    0.67681E+00   -0.66648E-01 54544   0.230E+01    0.871E+00
DAV:  18    -0.440580657709E+03    0.29843E+00   -0.61513E-01 48712   0.230E+01    0.663E+00
DAV:  19    -0.440706873741E+03   -0.12622E+00   -0.16980E+00 44920   0.358E+01    0.794E+00
DAV:  20    -0.440444279071E+03    0.26259E+00   -0.59489E-01 53520   0.265E+01    0.571E+00
DAV:  21    -0.440473788022E+03   -0.29509E-01   -0.19699E-01 54456   0.688E+00    0.508E+00
DAV:  22    -0.440522211185E+03   -0.48423E-01   -0.81820E-02 52960   0.572E+00    0.465E+00
DAV:  23    -0.440699554950E+03   -0.17734E+00   -0.16729E-01 52688   0.882E+00    0.488E+00
DAV:  24    -0.440609271702E+03    0.90283E-01   -0.10035E-01 44448   0.876E+00    0.415E+00
DAV:  25    -0.440602663117E+03    0.66086E-02   -0.23198E-02 51544   0.275E+00    0.409E+00
DAV:  26    -0.440601051149E+03    0.16120E-02   -0.44748E-03 54496   0.107E+00    0.406E+00
DAV:  27    -0.440596383244E+03    0.46679E-02   -0.15374E-03 49640   0.106E+00    0.403E+00
DAV:  28    -0.440598901937E+03   -0.25187E-02   -0.27216E-03 46544   0.261E+00    0.401E+00
DAV:  29    -0.440570193335E+03    0.28709E-01   -0.12320E-02 47408   0.530E+00    0.389E+00
DAV:  30    -0.440564482379E+03    0.57110E-02   -0.45113E-03 55576   0.118E+00    0.380E+00
DAV:  31    -0.440550774933E+03    0.13707E-01   -0.14094E-03 53168   0.118E+00    0.367E+00
DAV:  32    -0.440476718106E+03    0.74057E-01   -0.25688E-02 52776   0.422E+00    0.305E+00
DAV:  33    -0.440442776616E+03    0.33941E-01   -0.13856E-02 53912   0.280E+00    0.273E+00
DAV:  34    -0.440441482691E+03    0.12939E-02   -0.50271E-03 45016   0.122E+00    0.271E+00
DAV:  35    -0.440442404598E+03   -0.92191E-03   -0.73330E-04 52648   0.399E-01    0.271E+00
DAV:  36    -0.440441383004E+03    0.10216E-02   -0.65456E-05 31320   0.154E-01    0.270E+00
DAV:  37    -0.440441187338E+03    0.19567E-03   -0.58969E-05 31360   0.168E-01    0.270E+00
DAV:  38    -0.440383289767E+03    0.57898E-01   -0.30640E-02 43944   0.552E+00    0.200E+00
DAV:  39    -0.440352223889E+03    0.31066E-01   -0.26432E-02 52560   0.390E+00    0.150E+00
DAV:  40    -0.440343788400E+03    0.84355E-02   -0.78075E-03 53608   0.154E+00    0.129E+00
DAV:  41    -0.440342915453E+03    0.87295E-03   -0.20039E-03 45368   0.904E-01    0.126E+00
DAV:  42    -0.440325402259E+03    0.17513E-01   -0.96571E-03 50808   0.301E+00    0.898E-01
DAV:  43    -0.440313317347E+03    0.12085E-01   -0.18624E-02 49856   0.397E+00    0.488E-01
DAV:  44    -0.440312977255E+03    0.34009E-03   -0.67136E-03 51336   0.131E+00    0.445E-01
DAV:  45    -0.440313294144E+03   -0.31689E-03   -0.14132E-03 45768   0.731E-01    0.449E-01
DAV:  46    -0.440312585116E+03    0.70903E-03   -0.69106E-04 47848   0.658E-01    0.371E-01
DAV:  47    -0.440311305046E+03    0.12801E-02   -0.37119E-03 46736   0.168E+00    0.118E-01
DAV:  48    -0.440311512526E+03   -0.20748E-03   -0.23373E-03 44104   0.991E-01    0.138E-01
DAV:  49    -0.440311423784E+03    0.88742E-04   -0.51159E-04 44480   0.514E-01    0.710E-02
DAV:  50    -0.440311426889E+03   -0.31051E-05   -0.12653E-04 34912   0.192E-01    0.711E-02
DAV:  51    -0.440311414221E+03    0.12668E-04   -0.21093E-05 21024   0.150E-01    0.596E-02
DAV:  52    -0.440311401609E+03    0.12612E-04   -0.82435E-05 33520   0.189E-01    0.181E-02
DAV:  53    -0.440311404080E+03   -0.24715E-05   -0.14987E-05 20024   0.115E-01
   1 F= -.44031140E+03 E0= -.44028774E+03  d E =-.473244E-01

VASP's OUTCAR for state S1, positions and forces, with the atoms in the order Si Si Si Si Si Si Si Si Si Si Si Si Ni Ni Ni Ni Ni Ni Ni Ni Ni Ni Ni Ni In In In In In In In In:
 POSITION                                       TOTAL-FORCE (eV/Angst)
 -----------------------------------------------------------------------------------
      3.28141      1.61084     17.96765        -0.000974     -0.100092      0.033844
      1.37754      4.24591      9.03219         0.000974      0.100092     -0.033844
      3.24623      2.06322     10.29605        -0.001733      0.016440      0.008776
      1.41271      3.79353     16.70380         0.001733     -0.016440     -0.008776
      3.29575      5.13318     15.56547         0.003923      0.038882     -0.046897
      1.36319      0.72357     11.43438        -0.003923     -0.038882      0.046897
      1.36497      2.03271      7.49443        -0.002340     -0.091086      0.005778
      3.29397      3.82404     19.50542         0.002340      0.091086     -0.005778
      1.40607      1.62116     20.79527        -0.009828      0.013006      0.008721
      3.25287      4.23559      6.20457         0.009828     -0.013006     -0.008721
      1.35509      0.81308      5.04611        -0.006691      0.022275     -0.053117
      3.30386      5.04367     21.95374         0.006691     -0.022275      0.053117
      1.40431      1.36936     16.46572        -0.021017      0.011972      0.021281
      3.25463      4.48739     10.53412         0.021017     -0.011972     -0.021281
      1.41022      2.71359     18.74305         0.004094     -0.020393      0.010489
      1.42655      5.09082     18.74714        -0.003481     -0.004705     -0.003300
      1.37928      3.00609     11.35262        -0.008866     -0.004143     -0.018531
      3.27967      2.85066     15.64722         0.008866      0.004143      0.018531
      3.24591      1.79760      5.99772        -0.000569      0.038425      0.014049
      1.41303      4.05915     21.00212         0.000569     -0.038425     -0.014049
      3.24872      3.14316      8.25680        -0.004094      0.020393     -0.010489
      3.23239      0.76593      8.25271         0.003481      0.004705      0.003300
      3.28900      2.57752     21.74337         0.020515      0.019676     -0.003179
      1.36994      3.27923      5.25647        -0.020515     -0.019676      0.003179
      3.26673      4.00882     13.10296         0.003940     -0.006405      0.033149
      1.39221      1.84792     13.89688        -0.003940      0.006405     -0.033149
      2.86122      1.26434      0.39518         0.006389     -0.063175      0.063611
      1.79772      4.59241     26.60467        -0.006389      0.063175     -0.063611
      1.44297      3.56364     23.65485        -0.020547      0.027011     -0.004134
      1.29338      4.49362      2.52973        -0.014500      0.057270      0.010754
      3.21597      2.29311      3.34499         0.020547     -0.027011      0.004134
      3.36556      1.36313     24.47011         0.014500     -0.057270     -0.010754
 -----------------------------------------------------------------------------------
    total drift:                               -0.000000      0.000000      0.000000
